# The study of a defect in HSE06 for F1-1: Mg5Zn8Sn5O4F28

Its self-consistent runs, the preliminary ones and those for corrections included. Energies and band edges depend on the cutoff and k-points, and different programs and functionals share no zero. A gap that is reported also takes in k-points off these meshes
| Program | Functional | Cutoff (eV) | Cell | Å³/atom | k-points | Energy (eV) | Band edges on its mesh (eV) | Pressure (GPa) | Largest force (eV/Å) |
| --- | --- | --- | --- | --- | --- | --- | --- | --- | --- |
| Our DFT code | r2scan+rvv10 | 500 | Mg5Zn8Sn5O4F28 | 12.729 | 12 | −91390.11105 | 5.9518 9.1287 | −0.082 | 0.0971 |
| Our DFT code | r2scan+rvv10 | 500 | Mg5Zn8Sn5O4F28 | 12.740 | 12 | −91390.11860 | 5.9579 9.1394 | 0.000 | 0.0046 |
| Our DFT code | r2scan+rvv10 | 500 | Mg5Zn8Sn5O4F28 | 12.740 | 37 | −91390.11863 | 5.9555 9.1800 | 0.001 | 0.0046 |
| Our DFT code | r2scan (the frozen core as stored) | 500 | Mg5Zn8Sn5O4F28 | 12.740 | 12 | −91421.50005 | 5.9793 9.2031 | 1.157 | 0.0150 |
| Our DFT code | r2scan (the frozen core as stored) | 500 | Mg5Zn8Sn5O4F28 | 12.740 | 37 | −91421.50008 | 5.9770 9.2431 | 1.157 | 0.0150 |
| Our DFT code | r2scan (the frozen core as stored) | 500 | Mg5Zn8Sn5O4F28 | 12.740 | 37 | −91421.50008 | 5.9770 9.2431 |  |  |
| Our DFT code | hse06 (the frozen core as stored) | 500 | Mg5Zn8Sn5O4F28 | 12.740 | 6 | −91248.47386 | 5.5936 9.5102 |  |  |
| Our DFT code | r2scan (the frozen core as stored) | 500 | Mg5Zn8Sn5O4F28 | 12.740 | 23 | −91421.50008 | 5.9755 9.2667 | 1.157 | 0.0150 |
| VASP | r2scan | 420 | Mg5Zn8Sn5O4F28 | 12.740 | 23 | −461.93216 |  | −3.531 | 0.1855 |
| VASP | r2scan+rvv10 | 420 | Mg5Zn8Sn5O4F28 | 12.740 | 23 | −448.90199 |  | −4.658 | 0.2042 |
| Our DFT code | r2scan | 500 | Mg5Zn8Sn5O4F28 | 12.740 | 12 | −91421.50224 | 5.9811 9.2039 | 1.165 | 0.0169 |
| Our DFT code | r2scan | 500 | Mg5Zn8Sn5O4F28 | 12.740 | 37 | −91421.50228 | 5.9788 9.2438 | 1.165 | 0.0169 |
| Our DFT code | r2scan | 500 | Mg5Zn8Sn5O4F28 | 12.740 | 12 | −91421.50224 | 5.9811 9.2039 |  |  |

Its other runs
| Program | Run | Functional | Cutoff or basis | Atoms | k-mesh | Charge | Energy (eV) | Levels round the gap (eV) |
| --- | --- | --- | --- | --- | --- | --- | --- | --- |
| VASP | supercell | pbesol | 420 eV | 100 | one point |  | −484.39668 | 1.663 1.688 4.607 4.677 |
| VASP | supercell | pbesol | 420 eV | 100 | one point | +1 | −484.54191 | 1.242 1.717 4.303 4.617 |
| VASP | supercell | pbesol | 420 eV | 100 | one point | +1 | −484.46373 | 1.370 1.672 4.381 4.623 |
| VASP | supercell | pbesol | 420 eV | 100 | one point | +1 | −484.32988 | 1.588 1.678 4.421 4.626 |
| VASP | supercell | pbesol | 420 eV | 100 | one point | -1 | −477.10838 | 1.739 3.139 4.416 4.641 |
| VASP | supercell | pbesol | 420 eV | 100 | one point | -1 | −477.66924 | 1.695 2.041 4.280 4.604 |
| VASP | supercell | pbesol | 420 eV | 100 | one point | -1 | −477.68738 | 1.695 2.016 4.271 4.595 |
| VASP | supercell | pbesol | 420 eV | 100 | one point | -1 | −477.10832 | 1.751 3.139 4.411 4.642 |
| VASP | supercell | pbesol | 420 eV | 100 | one point | -1 | −477.06208 | 1.715 3.113 4.319 4.650 |
| VASP | supercell | pbesol | 420 eV | 100 | one point | -3 | −469.72702 | 2.587 2.847 4.172 4.644 |
| VASP | supercell | pbesol | 420 eV | 100 | one point | -3 | −469.70655 | 2.721 2.869 4.289 4.646 |
| VASP | supercell | pbesol | 420 eV | 100 | one point | -3 | −469.67097 | 2.124 3.691 4.515 4.626 |
| VASP | supercell | pbesol | 420 eV | 100 | one point | -3 | −469.71293 | 2.722 2.892 4.297 4.642 |
| VASP | supercell | pbesol | 420 eV | 100 | one point | -3 | −469.71946 | 2.701 2.891 4.271 4.641 |
| VASP | supercell | pbesol | 420 eV | 100 | one point | +1 | −484.54381 | 1.245 1.727 4.295 4.619 |
| VASP | supercell | pbesol | 420 eV | 100 | one point | -1 | −477.25243 | 1.778 2.067 4.160 4.463 |
| VASP | supercell | pbesol | 420 eV | 100 | one point | -2 | −473.62185 | 1.982 3.878 4.574 4.663; 1.662 2.141 4.208 4.611 |
| VASP | supercell | pbesol | 420 eV | 100 | one point | -2 | −473.39124 | 1.988 3.424 4.416 4.606; 1.746 2.075 3.832 4.480 |
| VASP | supercell | pbesol | 420 eV | 100 | one point | -2 | −473.62137 | 1.970 3.870 4.566 4.659; 1.650 2.130 4.200 4.605 |
| VASP | supercell | pbesol | 420 eV | 100 | one point |  | −480.61670 | 1.727 3.526 4.498 4.669; 1.199 1.729 3.984 4.580 |
| VASP | supercell | pbesol | 420 eV | 100 | one point |  | −480.15300 | 1.712 2.427 4.530 4.671; 1.197 1.721 3.028 4.612 |
| VASP | supercell | pbesol | 420 eV | 100 | one point |  | −480.61553 | 1.735 3.543 4.503 4.668; 1.201 1.737 3.999 4.583 |
| VASP | supercell | r2scan+rvv10 | 420 eV | 100 | one point |  | −897.79042 | 2.020 2.046 5.310 5.524 |
| VASP | supercell | r2scan+rvv10 | 420 eV | 100 | one point | +1 | −898.88771 | 1.479 2.088 4.939 5.444 |
| VASP | supercell | r2scan+rvv10 | 420 eV | 100 | one point | -1 | −890.83764 | 2.029 2.440 4.913 5.359 |
| VASP | supercell | r2scan+rvv10 | 420 eV | 100 | one point | -3 | −881.67029 | 3.075 3.308 4.859 5.435 |
| VASP | supercell | r2scan+rvv10 | 420 eV | 100 | one point | -2 | −886.26973 | 2.349 4.252 5.353 5.428; 1.997 2.582 4.905 5.392 |
| VASP | supercell | r2scan+rvv10 | 420 eV | 100 | one point |  | −894.47662 | 2.051 3.869 5.298 5.446; 1.448 2.053 4.710 5.403 |
| VASP | supercell | pbesol | 420 eV | 100 | one point |  | −484.39441 | 1.647 1.671 4.592 4.671 |
| VASP | supercell | hse06 | 420 eV | 100 | one point | +1 | −579.17496 | 1.055 1.737 5.240 5.822 |
| VASP | supercell | hse06 | 420 eV | 100 | one point |  | −578.81278 | 1.664 1.689 5.622 5.890 |
| VASP | supercell | hse06 | 420 eV | 100 | one point |  | −574.61117 | 1.697 3.751 5.622 5.751; 1.039 1.699 4.969 5.773 |
| VASP | supercell | hse06 | 420 eV | 100 | one point | -1 | −570.91175 | 1.669 2.268 5.199 5.673 |
| VASP | supercell | hse06 | 420 eV | 100 | one point | -2 | −566.19499 | 2.083 4.160 5.657 5.764; 1.627 2.451 5.150 5.707 |
| VASP | supercell | hse06 | 420 eV | 100 | one point | -3 | −561.59778 | 2.917 3.157 5.110 5.751 |
